# Excerpts of the magnetic runs: SrMnAg2I8 (part 1 of 3)

The nominal charges in SrMnAg2I8 are Sr +2, Mn +4, Ag +1 and I -1.

Starting structure, polymorph F1 (state F1-1), as r²SCAN+rVV10 relaxed it
atoms  volume (Å³ an atom)
24     35.967

Our DFT code, linear response in r²SCAN+U, polymorph F1, in a first state, with U in = Mn 4.0 eV, cell repeated 2×1×1
Crystal: 48 atoms, lattice volume = 1726.425 Å³
Mn (atom 0 and its equivalents): n₀ = 5.2048, χ₀ = -0.0617 eV⁻¹, χ = -0.0534 eV⁻¹, U = 2.515 eV

Our DFT code, linear response in r²SCAN+U, polymorph F1, in the lowest state of the search below, with U in = Mn 2.52 eV, cell repeated 2×1×1
Crystal: 48 atoms, lattice volume = 1726.425 Å³
Mn (atom 0 and its equivalents): n₀ = 5.2432, χ₀ = -0.0785 eV⁻¹, χ = -0.0647 eV⁻¹, U = 2.714 eV

U by element, polymorph F1. The U used comes from the state before the last search, as the mean over that element's sites, and the last column is how far it moves when recalculated in that search's lowest state
element  U used (eV)  from             change (eV)
Mn       2.52         linear response  0.19

Occupation-matrix control in r²SCAN+U, polymorph F1, Mn with 3 electrons: 12 of 12 starts converged, and the lowest 10 end within 1 meV an ion of each other
above lowest (eV an ion)  gap (eV)  moments (μB)
0.0000                    1.14      Mn +4.63,+4.63

Our DFT code, U-ramping in r²SCAN+U, polymorph F1 (some columns)
ramp step   1: up U = 0.0000 eV  F+E_penalty+E_count = -165800.71254853 eV  (n_scf = 25, accepted)
ramp step   2: up U = 0.2500 eV  F+E_penalty+E_count = -165800.63573481 eV  (n_scf = 10, accepted)
ramp step   3: up U = 0.5000 eV  F+E_penalty+E_count = -165800.56079082 eV  (n_scf = 10, accepted)
ramp step   4: up U = 1.0000 eV  F+E_penalty+E_count = -165800.41637686 eV  (n_scf = 11, accepted)
ramp step   5: up U = 1.5000 eV  F+E_penalty+E_count = -165800.27904004 eV  (n_scf = 11, accepted)
ramp step   6: up U = 2.2500 eV  F+E_penalty+E_count = -165800.08572660 eV  (n_scf = 12, accepted)
ramp step   7: up U = 2.5200 eV  F+E_penalty+E_count = -165800.01971404 eV  (n_scf = 10, accepted)

The routes to the ground state at that U, polymorph F1. Each is named for its start, which the run is free to leave. The fillings tried have the nominal charge's count of electrons, or one within an electron of it. Where none of them beat the state that the search began with, an element's lowest filling is that state's
route                          E (eV)         gap (eV)  moments (μB)
lowest of all                  -165800.01971  1.141     Mn +4.63,+4.63
each element's lowest filling  -165800.01971  1.141     Mn +4.63,+4.63
Our code's search              -165800.01971  1.141     Mn +4.63,+4.63
U-ramping                      -165800.01971  1.141     Mn +4.63,+4.63

The state that goes on, after relaxation of the cell and atoms in r²SCAN+U+D4, polymorph F1
state      atoms  volume (Å³ an atom)  space group  E (eV)         gap (eV)  moments (μB)
filling 1  24     36.664               P2_1         -165802.99734  1.12      Mn +4.65,+4.65

The primitive cell to which the supercells and wavevectors below refer, and its spins, polymorph F1
a =   0.0006  -4.4541   0.0005  (Å; length 4.454)
b = -11.1022   0.0015  -0.0291  (Å; length 11.102)
c =   2.8133   0.0015 -17.7870  (Å; length 18.008)
element  fractional position   moment (μB)
Mn       0.8302 0.9824 0.5982  +4.65
Mn       0.3287 0.0169 0.4021  +4.65

Collinear spin orders in r²SCAN+U, polymorph F1: the lowest 14 of 26, each against parallel spins in its own supercell (rows of the matrix on the primitive cell)
supercell    spins     above parallel (meV a primitive cell)  gap (eV)
100/011/002  uddu      -0.065                                 1.10
101/012/004  uuuddddu  0.990                                  1.10
101/010/004  uuuudddd  0.994                                  1.10
101/011/004  ududdudu  0.995                                  1.10
101/011/004  uududdud  1.008                                  1.10
101/010/003  uududd    1.523                                  1.10
101/011/003  ududdu    1.537                                  1.10
101/011/003  uuuddu    1.637                                  1.10
101/010/003  uuuudd    1.638                                  1.10
100/011/004  ududdudu  2.555                                  1.10
100/011/004  uuuudddd  2.578                                  1.10
101/011/002  uuud      2.762                                  1.10
101/011/002  uudd      2.958                                  1.10
101/010/002  uudd      2.998                                  1.10

The order that is called the lowest from here on, polymorph F1
uddu in 100/011/002

Heisenberg fit, E = −Σ J s·s′ over pairs of unit spins within 13.5 Å, polymorph F1: 26 orders, rms energy 3.178 meV, rms miss of an order that is left out 0.025 meV
pair   distance (Å)  pairs a cell  J (meV)  error (meV)
Mn–Mn  4.24–4.24     2             1.379    0.002
Mn–Mn  4.45–4.45     2             0.094    0.003
Mn–Mn  7.59–7.60     2             -0.081   0.002
Mn–Mn  8.91–8.91     2             -0.077   0.002
Mn–Mn  10.99–10.99   2             -0.006   0.002
Mn–Mn  11.10–11.10   2             -0.004   0.002
Mn–Mn  11.70–11.71   2             -0.003   0.003
Mn–Mn  11.96–11.96   4             -0.002   0.001
Mn–Mn  12.66–12.67   2             -0.001   0.002
Mn–Mn  12.72–12.72   2             0.000    0.002
Mn–Mn  13.36–13.36   2             0.009    0.002

Our DFT code, HSE06, polymorph F1, the lowest order, run in supercell 100/011/002
Crystal: 48 atoms, lattice volume = 1759.883 Å³
Magnetization: 0.0000 μB (398.0000 up, 398.0000 down)
Absolute magnetization: 20.1025 μB (∫|ρ↑−ρ↓|, with the PAW one-centre terms)
E sigma→0 (E₀):  -331129.050630 eV

Our DFT code, HSE06, polymorph F1, a rival (uu in 100/010/001), run in supercell 100/011/002
Crystal: 48 atoms, lattice volume = 1759.883 Å³
Magnetization: 20.0000 μB (408.0000 up, 388.0000 down)
Absolute magnetization: 20.1145 μB (∫|ρ↑−ρ↓|, with the PAW one-centre terms)
E sigma→0 (E₀):  -331129.050442 eV

That rival above the lowest order, polymorph F1. It is the closest among the orders that fit one supercell with the lowest, kept their moments before the hybrid and differ from it in the fitted pairs' alignments. The hybrid's difference is rounded to a hundredth of a meV
functional  meV a primitive cell
r²SCAN+U    0.065
HSE06       0.090

Classical Monte Carlo on the fitted couplings, without anisotropy, polymorph F1. The order parameter m is the root of the spins' share in their strongest wavevector, and the other columns are the largest cell's. χ is from the net moment's mean square with nothing subtracted, so in a cell with a net moment it grows with the cell
T (K)  m, 576 spins  m, 1152 spins  m, 3120 spins  C (k_B a spin)  χ (μB/T a spin)  net moment / saturation  wavevector
0.256  0.658         0.637          0.513          0.95            12.7             0.014                    0 0.5 0.167
0.34   0.637         0.610          0.637          0.93            20.9             0.020                    0 0.5 0
0.451  0.637         0.574          0.543          1.09            16               0.020                    0 0.5 0.333
0.599  0.572         0.539          0.338          1.12            19.7             0.026                    0 0.5 0.333
0.795  0.411         0.317          0.257          1.05            19.2             0.029                    0 0.5 0.333

Peaks in that Monte Carlo, polymorph F1
spins  peak of m's variance (K)  maximum of smoothed C (K)  its height (k_B a spin)
576    0.39                      0.256                      1.12
1152   0.36                      0.643                      1.13
3120   0.36                      0.484                      1.08
peak of m's variance for 8 sets of couplings drawn from the fit's errors, each cooled through half as many temperatures, 576 spins (K): 0.52, 0.31, 0.53, 0.52, 0.93, 0.81, 0.35, 0.3
their standard deviation (K): 0.23
m at the lowest temperature (0.256 K), from the smallest cell to the largest: 0.658, 0.637, 0.513
the largest cell's strongest wavevector at the 5 temperatures below the peak: 0 0.5 0.167 at 2; 0 0.5 0 at 2; 0 0.5 0.333 at 1
its highest m there: 0.637, too low to establish an order with one wavevector

The lowest order after its own relaxation in r²SCAN+U+D4, polymorph F1. A supercell has its own k-mesh, so this energy doesn't compare with the primitive cell's
state         atoms  volume (Å³ an atom)  space group  E (eV)         gap (eV)  moments (μB)
lowest order  48     36.769               P2_1         -331606.05536  1.088     Mn +4.66,-4.66,-4.66,+4.66


Our DFT code, the lowest of the runs with spin–orbit coupling, polymorph F1. Fully relativistic potentials give this energy a zero of its own
Magnetization: |M| = 0.0000 μB,  M = (+0.0000, +0.0000, -0.0000) μB
E sigma→0 (E₀):  -331132.557341 eV
--- Hubbard shell moments (per corrected site; Tr N in electrons; μ in μ_B) ---
  shell 0 (Mn): Tr N=5.2340  μ_S=(+4.2837, -0.0010, -2.0490)  μ_L=(+0.0163, +0.0000, -0.0082)  μ=(+4.3000, -0.0009, -2.0572)
  shell 1 (Mn): Tr N=5.2340  μ_S=(-4.2837, +0.0009, +2.0490)  μ_L=(-0.0163, +0.0000, +0.0082)  μ=(-4.3000, +0.0010, +2.0572)
  shell 2 (Mn): Tr N=5.2340  μ_S=(-4.2837, +0.0010, +2.0490)  μ_L=(-0.0163, -0.0000, +0.0082)  μ=(-4.3000, +0.0009, +2.0572)
  shell 3 (Mn): Tr N=5.2340  μ_S=(+4.2837, -0.0009, -2.0490)  μ_L=(+0.0163, -0.0000, -0.0082)  μ=(+4.3000, -0.0010, -2.0572)



Our DFT code, high-frequency dielectric tensor by linear response in HSE06, polymorph F1, and the hybrid's share of exact exchange
  4.063   -0.001   -0.486
 -0.001    4.518    0.002
 -0.486    0.002    6.449
3 / trace = 3 / 15.030 = 0.2
Our DFT code warned that the k-mesh looks too coarse for this response.

On the structure relaxed in r2SCAN+EpsX+D4, polymorph F1 (48 atoms, P2_1, 36.483 Å³ an atom). The gaps are between the points of a coarse k-mesh, and so are upper limits
method and order                E (eV)         gap (eV)  net moment (μB)  moments (μB)
r2SCAN+EpsX+D4, lowest order    -331607.02552  2.334     0.0              Mn +4.65,-4.65,-4.65,+4.65
r2SCAN+EpsX+D4, parallel spins  -331607.02542  2.334     20.0             Mn +4.65,+4.65,+4.65,+4.65
HSE06+D4, lowest order          -331144.41032  1.796     0.0              Mn +4.62,-4.62,-4.62,+4.62

The lowest order's own cell after that relaxation, and its moments over 0.3 μB, polymorph F1
a =   0.0000  -4.4355   0.0004  (Å; length 4.436)
b =  -8.3214   0.0016 -17.7823  (Å; length 19.633)
c =  22.2405  -0.0001   0.0819  (Å; length 22.241)
element  fractional position   moment (μB)
Mn       0.8331 0.5981 0.3088  +4.65
Mn       0.3330 0.4023 0.6914  -4.65
Mn       0.8331 0.5981 0.8087  -4.65
Mn       0.3330 0.4023 0.1914  +4.65

Starting structure, polymorph S143, as r²SCAN+rVV10 relaxed it
atoms  volume (Å³ an atom)
24     36.614

Our DFT code, linear response in r²SCAN+U, polymorph S143, in a first state, with U in = Mn 4.0 eV, cell repeated 2×1×1
Crystal: 48 atoms, lattice volume = 1757.493 Å³
Mn (atom 0 and its equivalents): n₀ = 5.2030, χ₀ = -0.0624 eV⁻¹, χ = -0.0539 eV⁻¹, U = 2.521 eV
Mn (atom 1 and its equivalents): n₀ = 5.2043, χ₀ = -0.0625 eV⁻¹, χ = -0.0540 eV⁻¹, U = 2.515 eV

Our DFT code, linear response in r²SCAN+U, polymorph S143, in the lowest state of the search below, with U in = Mn 2.52 eV, cell repeated 2×1×1
Crystal: 48 atoms, lattice volume = 1757.493 Å³
Mn (atom 0 and its equivalents): n₀ = 5.2415, χ₀ = -0.0798 eV⁻¹, χ = -0.0655 eV⁻¹, U = 2.726 eV
Mn (atom 1 and its equivalents): n₀ = 5.2431, χ₀ = -0.0797 eV⁻¹, χ = -0.0655 eV⁻¹, U = 2.716 eV

U by element, polymorph S143. The U used comes from the state before the last search, as the mean over that element's sites, and the last column is how far it moves when recalculated in that search's lowest state
element  U used (eV)  from             change (eV)
Mn       2.52         linear response  0.2

Occupation-matrix control in r²SCAN+U, polymorph S143, Mn with 3 electrons: 12 of 12 starts converged, and the lowest 10 end within 1 meV an ion of each other
above lowest (eV an ion)  gap (eV)  moments (μB)
0.0000                    1.20      Mn +4.61,+4.63

Our DFT code, U-ramping in r²SCAN+U, polymorph S143 (some columns)
ramp step   1: up U = 0.0000 eV  F+E_penalty+E_count = -165800.55474836 eV  (n_scf = 27, accepted)
ramp step   2: up U = 0.2500 eV  F+E_penalty+E_count = -165800.47731870 eV  (n_scf = 10, accepted)
ramp step   3: up U = 0.5000 eV  F+E_penalty+E_count = -165800.40180887 eV  (n_scf = 10, accepted)
ramp step   4: up U = 1.0000 eV  F+E_penalty+E_count = -165800.25640421 eV  (n_scf = 11, accepted)
ramp step   5: up U = 1.5000 eV  F+E_penalty+E_count = -165800.11824962 eV  (n_scf = 11, accepted)
ramp step   6: up U = 2.2500 eV  F+E_penalty+E_count = -165799.92399632 eV  (n_scf = 12, accepted)
ramp step   7: up U = 2.5200 eV  F+E_penalty+E_count = -165799.85772067 eV  (n_scf = 10, accepted)

The routes to the ground state at that U, polymorph S143. Each is named for its start, which the run is free to leave. The fillings tried have the nominal charge's count of electrons, or one within an electron of it. Where none of them beat the state that the search began with, an element's lowest filling is that state's
route                          E (eV)         gap (eV)  moments (μB)
lowest of all                  -165799.85772  1.204     Mn +4.61,+4.63
each element's lowest filling  -165799.85772  1.204     Mn +4.61,+4.63
Our code's search              -165799.85772  1.204     Mn +4.61,+4.63
U-ramping                      -165799.85772  1.204     Mn +4.61,+4.63

The state that goes on, after relaxation of the cell and atoms in r²SCAN+U+D4, polymorph S143
state      atoms  volume (Å³ an atom)  space group  E (eV)         gap (eV)  moments (μB)
filling 1  24     37.303               P1           -165802.80835  1.21      Mn +4.63,+4.65

The primitive cell to which the supercells and wavevectors below refer, and its spins, polymorph S143
a =   4.4458  -0.0026   0.0062  (Å; length 4.446)
b =  -0.1079  11.2216   0.0393  (Å; length 11.222)
c =  -0.0539  -1.8972  17.9388  (Å; length 18.039)
element  fractional position   moment (μB)
Mn       0.6319 0.7289 0.5063  +4.63
Mn       0.1353 0.7172 0.7001  +4.65

Collinear spin orders in r²SCAN+U, polymorph S143: the lowest 14 of 36, each against parallel spins in its own supercell (rows of the matrix on the primitive cell)
supercell    spins     above parallel (meV a primitive cell)  gap (eV)
100/011/002  uudd      -0.044                                 1.21
101/010/004  uuuudddd  0.549                                  1.21
101/010/004  uududdud  0.562                                  1.21
101/011/004  uuuudddd  0.567                                  1.21
101/011/004  uududdud  0.568                                  1.21
101/012/004  uuuudddd  0.570                                  1.21
101/012/004  uududdud  0.578                                  1.21
101/010/003  uududd    1.014                                  1.21
101/012/003  uududd    1.034                                  1.21
101/011/003  uududd    1.036                                  1.21
101/012/003  uuuudd    1.091                                  1.21
101/011/003  uuuudd    1.103                                  1.21
101/011/003  uuduud    1.105                                  1.21
101/012/003  uuduud    1.111                                  1.21

The order that is called the lowest from here on, polymorph S143
uudd in 100/011/002

Heisenberg fit, E = −Σ J s·s′ over pairs of unit spins within 13.5 Å, polymorph S143: 36 orders, rms energy 2.663 meV, rms miss of an order that is left out 0.025 meV
pair   distance (Å)  pairs a cell  J (meV)  error (meV)
Mn–Mn  4.15–4.16     2             1.474    0.002
Mn–Mn  4.45–4.45     2             -0.155   0.002
Mn–Mn  7.53–7.55     2             -0.052   0.002
Mn–Mn  8.89–8.89     2             -0.108   0.001
Mn–Mn  11.22–11.22   2             -0.000   0.001
Mn–Mn  11.48–11.48   1             -0.004   0.003
Mn–Mn  11.52–11.52   1             -0.005   0.003
Mn–Mn  11.65–11.65   1             -0.004   0.003
Mn–Mn  11.67–11.67   1             -0.003   0.003
Mn–Mn  12.03–12.03   2             -0.001   0.002
Mn–Mn  12.11–12.11   2             -0.002   0.002
Mn–Mn  12.39–12.39   1             0.001    0.003
Mn–Mn  12.44–12.44   1             0.002    0.003
Mn–Mn  13.06–13.06   1             -0.007   0.003
Mn–Mn  13.16–13.16   1             -0.006   0.003
Mn–Mn  13.34–13.34   2             0.011    0.002

Our DFT code, HSE06, polymorph S143, the lowest order, run in supercell 100/011/002
Crystal: 48 atoms, lattice volume = 1790.566 Å³
Magnetization: 0.0000 μB (398.0000 up, 398.0000 down)
Absolute magnetization: 20.1168 μB (∫|ρ↑−ρ↓|, with the PAW one-centre terms)
E sigma→0 (E₀):  -331128.918657 eV

Our DFT code, HSE06, polymorph S143, a rival (uu in 100/010/001), run in supercell 100/011/002
Crystal: 48 atoms, lattice volume = 1790.566 Å³
Magnetization: 20.0000 μB (408.0000 up, 388.0000 down)
Absolute magnetization: 20.1272 μB (∫|ρ↑−ρ↓|, with the PAW one-centre terms)
E sigma→0 (E₀):  -331128.918479 eV

That rival above the lowest order, polymorph S143. It is the closest among the orders that fit one supercell with the lowest, kept their moments before the hybrid and differ from it in the fitted pairs' alignments. The hybrid's difference is rounded to a hundredth of a meV
functional  meV a primitive cell
r²SCAN+U    0.044
HSE06       0.090



The lowest order after its own relaxation in r²SCAN+U+D4, polymorph S143. A supercell has its own k-mesh, so this energy doesn't compare with the primitive cell's
state         atoms  volume (Å³ an atom)  space group  E (eV)         gap (eV)  moments (μB)
lowest order  48     37.341               P1           -331605.61965  1.213     Mn +4.63,+4.65,-4.63,-4.65



Our DFT code, the lowest of the runs with spin–orbit coupling, polymorph S143. Fully relativistic potentials give this energy a zero of its own
Magnetization: |M| = 0.0000 μB,  M = (-0.0000, -0.0000, -0.0000) μB
E sigma→0 (E₀):  -331132.171265 eV
--- Hubbard shell moments (per corrected site; Tr N in electrons; μ in μ_B) ---
  shell 0 (Mn): Tr N=5.2324  μ_S=(-0.4178, +4.4293, -1.6584)  μ_L=(-0.0013, +0.0169, -0.0071)  μ=(-0.4191, +4.4462, -1.6656)
  shell 1 (Mn): Tr N=5.2342  μ_S=(-0.4178, +4.4287, -1.6582)  μ_L=(-0.0020, +0.0167, -0.0069)  μ=(-0.4197, +4.4454, -1.6651)
  shell 2 (Mn): Tr N=5.2324  μ_S=(+0.4178, -4.4293, +1.6584)  μ_L=(+0.0013, -0.0169, +0.0071)  μ=(+0.4191, -4.4462, +1.6656)
  shell 3 (Mn): Tr N=5.2342  μ_S=(+0.4178, -4.4287, +1.6582)  μ_L=(+0.0020, -0.0167, +0.0069)  μ=(+0.4197, -4.4454, +1.6651)



Our DFT code, high-frequency dielectric tensor by linear response in HSE06, polymorph S143, and the hybrid's share of exact exchange
  4.259    0.009   -0.635
  0.009    3.824   -0.063
 -0.635   -0.063    6.006
3 / trace = 3 / 14.089 = 0.213
Our DFT code warned that the k-mesh looks too coarse for this response.

On the structure relaxed in r2SCAN+EpsX+D4, polymorph S143 (48 atoms, P1, 36.903 Å³ an atom). The gaps are between the points of a coarse k-mesh, and so are upper limits
method and order                E (eV)         gap (eV)  net moment (μB)  moments (μB)
r2SCAN+EpsX+D4, lowest order    -331606.69047  2.544     0.0              Mn +4.63,+4.64,-4.63,-4.64
r2SCAN+EpsX+D4, parallel spins  -331606.69034  2.539     20.0             Mn +4.63,+4.64,+4.63,+4.64
HSE06+D4, lowest order          -331144.00918  1.943     0.0              Mn +4.60,+4.61,-4.60,-4.61

The lowest order's own cell after that relaxation, and its moments over 0.3 μB, polymorph S143
a =   4.4226  -0.0060   0.0044  (Å; length 4.423)
b =  -0.1754   9.2871  17.9240  (Å; length 20.188)
c =   0.0564 -13.0924  17.8590  (Å; length 22.144)
element  fractional position   moment (μB)
Mn       0.6327 0.6179 0.8888  +4.63
Mn       0.1361 0.7085 0.9915  +4.64
Mn       0.6327 0.1179 0.3888  -4.63
Mn       0.1361 0.2085 0.4915  -4.64

Starting structure, polymorph F3 (state F3-1), as r²SCAN+rVV10 relaxed it
atoms  volume (Å³ an atom)
48     35.880

Our DFT code, linear response in r²SCAN+U, polymorph F3, in a first state, with U in = Mn 4.0 eV, cell repeated 2×1×1
Crystal: 96 atoms, lattice volume = 3444.500 Å³
Mn (atom 0 and its equivalents): n₀ = 5.2062, χ₀ = -0.0623 eV⁻¹, χ = -0.0538 eV⁻¹, U = 2.518 eV
Mn (atom 1 and its equivalents): n₀ = 5.2063, χ₀ = -0.0625 eV⁻¹, χ = -0.0540 eV⁻¹, U = 2.529 eV
Mn (atom 2 and its equivalents): n₀ = 5.2075, χ₀ = -0.0629 eV⁻¹, χ = -0.0542 eV⁻¹, U = 2.542 eV
Mn (atom 3 and its equivalents): n₀ = 5.2069, χ₀ = -0.0625 eV⁻¹, χ = -0.0540 eV⁻¹, U = 2.525 eV

Our DFT code, linear response in r²SCAN+U, polymorph F3, in the lowest state of the search below, with U in = Mn 2.53 eV, cell repeated 2×1×1
Crystal: 96 atoms, lattice volume = 3444.500 Å³
Mn (atom 0 and its equivalents): n₀ = 5.2445, χ₀ = -0.0791 eV⁻¹, χ = -0.0651 eV⁻¹, U = 2.717 eV
Mn (atom 1 and its equivalents): n₀ = 5.2445, χ₀ = -0.0794 eV⁻¹, χ = -0.0652 eV⁻¹, U = 2.728 eV
Mn (atom 2 and its equivalents): n₀ = 5.2459, χ₀ = -0.0798 eV⁻¹, χ = -0.0655 eV⁻¹, U = 2.741 eV
Mn (atom 3 and its equivalents): n₀ = 5.2453, χ₀ = -0.0794 eV⁻¹, χ = -0.0653 eV⁻¹, U = 2.723 eV

U by element, polymorph F3. The U used comes from the state before the last search, as the mean over that element's sites, and the last column is how far it moves when recalculated in that search's lowest state
element  U used (eV)  from             change (eV)
Mn       2.53         linear response  0.2

Occupation-matrix control in r²SCAN+U, polymorph F3, Mn with 3 electrons: 12 of 12 starts converged, and the lowest 10 end within 1 meV an ion of each other
above lowest (eV an ion)  gap (eV)  moments (μB)
0.0000                    0.89      Mn |m| 4.61 to 4.63

Our DFT code, U-ramping in r²SCAN+U, polymorph F3 (some columns)
ramp step   1: up U = 0.0000 eV  F+E_penalty+E_count = -331601.37304959 eV  (n_scf = 27, accepted)
ramp step   2: up U = 0.2500 eV  F+E_penalty+E_count = -331601.21745666 eV  (n_scf = 11, accepted)
ramp step   3: up U = 0.5000 eV  F+E_penalty+E_count = -331601.06566785 eV  (n_scf = 11, accepted)
ramp step   4: up U = 1.0000 eV  F+E_penalty+E_count = -331600.77321932 eV  (n_scf = 12, accepted)
ramp step   5: up U = 1.5000 eV  F+E_penalty+E_count = -331600.49514638 eV  (n_scf = 12, accepted)
ramp step   6: up U = 2.2500 eV  F+E_penalty+E_count = -331600.10378928 eV  (n_scf = 12, accepted)
ramp step   7: up U = 2.5300 eV  F+E_penalty+E_count = -331599.96528194 eV  (n_scf = 11, accepted)

The routes to the ground state at that U, polymorph F3. Each is named for its start, which the run is free to leave. The fillings tried have the nominal charge's count of electrons, or one within an electron of it. Where none of them beat the state that the search began with, an element's lowest filling is that state's
route                          E (eV)         gap (eV)  moments (μB)
lowest of all                  -331599.96528  0.888     Mn +4.62,+4.61,+4.61,+4.63
each element's lowest filling  -331599.96528  0.888     Mn +4.62,+4.61,+4.61,+4.63
Our code's search              -331599.96528  0.887     Mn +4.62,+4.61,+4.61,+4.63
U-ramping                      -331599.96528  0.888     Mn +4.62,+4.61,+4.61,+4.63

The state that goes on, after relaxation of the cell and atoms in r²SCAN+U+D4, polymorph F3
state      atoms  volume (Å³ an atom)  space group  E (eV)         gap (eV)  moments (μB)
filling 1  48     36.575               P1           -331605.92617  0.915     Mn +4.64,+4.63,+4.63,+4.65

The primitive cell to which the supercells and wavevectors below refer, and its spins, polymorph F3
a =   4.4672  -0.0008   0.0049  (Å; length 4.467)
b =   0.0082  17.6893  -0.1100  (Å; length 17.690)
c =   0.6444   4.3818  22.1901  (Å; length 22.628)
element  fractional position   moment (μB)
Mn       0.9566 0.4935 0.6346  +4.64
Mn       0.4284 0.6924 0.6364  +4.63
Mn       0.8323 0.4998 0.1412  +4.63
Mn       0.3450 0.6983 0.1423  +4.65

Collinear spin orders in r²SCAN+U, polymorph F3: the lowest 14 of 30, each against parallel spins in its own supercell (rows of the matrix on the primitive cell)
supercell    spins     above parallel (meV a primitive cell)  gap (eV)
100/010/001  uudd      -0.149                                 0.92
100/010/002  uuuudddd  -0.050                                 0.92
100/010/002  uudddduu  -0.045                                 0.92
101/010/002  uududdud  0.830                                  0.93
101/010/002  uuuddddu  0.846                                  0.93
101/010/002  uuuudddd  1.277                                  0.93
101/010/002  uudddduu  1.319                                  0.93
110/020/001  uudddduu  1.385                                  0.93
110/020/001  uuuudddd  1.461                                  0.93
110/020/001  uuduudud  2.287                                  0.92
110/020/001  udduduud  2.419                                  0.93
101/010/002  ududdudu  2.442                                  0.93
101/010/002  udduduud  2.467                                  0.93
110/020/001  ududdudu  2.507                                  0.93

The order that is called the lowest from here on, polymorph F3
uudd in 100/010/001

Heisenberg fit, E = −Σ J s·s′ over pairs of unit spins within 13.5 Å, polymorph F3: 30 orders, rms energy 5.316 meV, rms miss of an order that is left out 0.333 meV
pair   distance (Å)  pairs a cell  J (meV)         error (meV)
Mn–Mn  4.11–4.24     4             1.283           0.102
Mn–Mn  4.47–4.47     4             -0.460          0.031
Mn–Mn  7.46–7.62     3             not determined
Mn–Mn  7.68–7.68     1             not determined
Mn–Mn  8.93–8.93     4             not determined
Mn–Mn  11.13–11.18   3             not determined
Mn–Mn  11.46–11.65   7             -0.019          0.019
Mn–Mn  11.70–11.83   4             not determined
Mn–Mn  12.24–12.40   7             -0.008          0.014
Mn–Mn  12.51–12.66   2             not determined
Mn–Mn  12.84–12.90   2             not determined
Mn–Mn  13.08–13.17   2             not determined
Mn–Mn  13.37–13.40   5             not determined

Our DFT code, HSE06, polymorph F3, the lowest order, run in supercell 100/010/002
Crystal: 96 atoms, lattice volume = 3511.203 Å³
Magnetization: 0.0000 μB (796.0000 up, 796.0000 down)
Absolute magnetization: 40.2274 μB (∫|ρ↑−ρ↓|, with the PAW one-centre terms)
E sigma→0 (E₀):  -662257.504678 eV

Our DFT code, HSE06, polymorph F3, a rival (uuuudddd in 100/010/002), run in supercell 100/010/002
Crystal: 96 atoms, lattice volume = 3511.203 Å³
Magnetization: 0.0000 μB (796.0000 up, 796.0000 down)
Absolute magnetization: 40.2355 μB (∫|ρ↑−ρ↓|, with the PAW one-centre terms)
E sigma→0 (E₀):  -662257.504583 eV

That rival above the lowest order, polymorph F3. It is the closest among the orders that fit one supercell with the lowest, kept their moments before the hybrid and differ from it in the fitted pairs' alignments. The hybrid's difference is rounded to a hundredth of a meV
functional  meV a primitive cell
r²SCAN+U    0.099
HSE06       0.050

Classical Monte Carlo on the fitted couplings, without anisotropy, polymorph F3. Those that aren't determined keep the damped fit's own values. The order parameter m is the root of the spins' share in their strongest wavevector, and the other columns are the largest cell's. χ is from the net moment's mean square with nothing subtracted, so in a cell with a net moment it grows with the cell
T (K)  m, 384 spins  m, 1152 spins  m, 3744 spins  C (k_B a spin)  χ (μB/T a spin)  net moment / saturation  wavevector
0.319  0.646         0.499          0.508          0.87            13.7             0.014                    0 0.167 0.5
0.423  0.493         0.491          0.487          0.89            18.3             0.019                    0 0.333 0.5
0.562  0.532         0.486          0.363          1.10            16.1             0.021                    0 0.167 0.5
0.746  0.437         0.357          0.264          0.83            18.8             0.026                    0 0 0.5
0.99   0.466         0.297          0.193          1.04            20.3             0.031                    0 0.167 0.5

Peaks in that Monte Carlo, polymorph F3
spins  peak of m's variance (K)  maximum of smoothed C (K)  its height (k_B a spin)
384    0.57                      0.647                      1.01
1152   0.81                      1.14                       1.04
3744   0.4                       0.603                      1.07
peak of m's variance for 8 sets of couplings drawn from the fit's errors, each cooled through half as many temperatures, 384 spins (K): 0.66, 0.38, 0.63, 0.83, 0.46, 0.39, 0.82, 0.46
their standard deviation (K): 0.18
m at the lowest temperature (0.319 K), from the smallest cell to the largest: 0.646, 0.499, 0.508
the largest cell's strongest wavevector at the 4 temperatures below the peak: 0 0.167 0.5 at 3; 0 0.333 0.5 at 1
its highest m there: 0.541, too low to establish an order with one wavevector

The lowest order after its own relaxation in r²SCAN+U+D4, polymorph F3
state         atoms  volume (Å³ an atom)  space group  E (eV)         gap (eV)  moments (μB)
lowest order  48     36.575               P1           -331605.92627  0.919     Mn +4.64,+4.63,-4.63,-4.65



Our DFT code, the lowest of the runs with spin–orbit coupling, polymorph F3. Fully relativistic potentials give this energy a zero of its own
Magnetization: |M| = 0.0006 μB,  M = (+0.0005, -0.0003, +0.0000) μB
E sigma→0 (E₀):  -331132.374741 eV
--- Hubbard shell moments (per corrected site; Tr N in electrons; μ in μ_B) ---
  shell 0 (Mn): Tr N=5.2360  μ_S=(+0.8974, +2.2419, +4.0856)  μ_L=(+0.0042, +0.0094, +0.0159)  μ=(+0.9016, +2.2513, +4.1015)
  shell 1 (Mn): Tr N=5.2357  μ_S=(+0.8973, +2.2414, +4.0848)  μ_L=(+0.0038, +0.0092, +0.0162)  μ=(+0.9011, +2.2507, +4.1011)
  shell 2 (Mn): Tr N=5.2372  μ_S=(-0.8968, -2.2405, -4.0832)  μ_L=(-0.0028, -0.0093, -0.0162)  μ=(-0.8997, -2.2498, -4.0994)
  shell 3 (Mn): Tr N=5.2365  μ_S=(-0.8973, -2.2417, -4.0852)  μ_L=(-0.0037, -0.0094, -0.0158)  μ=(-0.9010, -2.2510, -4.1010)



Our DFT code, high-frequency dielectric tensor by linear response in HSE06, polymorph F3, and the hybrid's share of exact exchange
  4.335   -0.139   -0.202
 -0.139    5.888    0.278
 -0.202    0.278    4.500
3 / trace = 3 / 14.723 = 0.204
Our DFT code warned that the k-mesh looks too coarse for this response.

On the structure relaxed in r2SCAN+EpsX+D4, polymorph F3 (48 atoms, P1, 36.233 Å³ an atom). The gaps are between the points of a coarse k-mesh, and so are upper limits
method and order                E (eV)         gap (eV)  net moment (μB)  moments (μB)
r2SCAN+EpsX+D4, lowest order    -331606.92016  2.248     0.0              Mn +4.63,+4.63,-4.62,-4.64
r2SCAN+EpsX+D4, parallel spins  -331606.92006  2.242     20.0             Mn +4.63,+4.63,+4.62,+4.64
HSE06+D4, lowest order          -331144.36087  1.68      0.0              Mn +4.60,+4.60,-4.59,-4.61

The lowest order's own cell after that relaxation, and its moments over 0.3 μB, polymorph F3
a =   4.4438  -0.0009   0.0049  (Å; length 4.444)
b =   0.0077  17.6337  -0.0826  (Å; length 17.634)
c =   0.6411   4.4024  22.1745  (Å; length 22.616)
element  fractional position   moment (μB)
Mn       0.9528 0.4933 0.6341  +4.63
Mn       0.4269 0.6918 0.6367  +4.63
Mn       0.8321 0.5005 0.1413  -4.62
Mn       0.3455 0.6986 0.1421  -4.64

Starting structure, polymorph S11, as r²SCAN+rVV10 relaxed it
atoms  volume (Å³ an atom)
48     36.038

Our DFT code, linear response in r²SCAN+U, polymorph S11, in a first state, with U in = Mn 4.0 eV, cell repeated 2×1×1
Crystal: 96 atoms, lattice volume = 3459.670 Å³
Mn (atom 0 and its equivalents): n₀ = 5.2035, χ₀ = -0.0616 eV⁻¹, χ = -0.0534 eV⁻¹, U = 2.499 eV
Mn (atom 1 and its equivalents): n₀ = 5.2064, χ₀ = -0.0628 eV⁻¹, χ = -0.0541 eV⁻¹, U = 2.536 eV
Mn (atom 2 and its equivalents): n₀ = 5.2065, χ₀ = -0.0627 eV⁻¹, χ = -0.0541 eV⁻¹, U = 2.531 eV
Mn (atom 3 and its equivalents): n₀ = 5.2070, χ₀ = -0.0629 eV⁻¹, χ = -0.0542 eV⁻¹, U = 2.535 eV

Our DFT code, linear response in r²SCAN+U, polymorph S11, in the lowest state of the search below, with U in = Mn 2.53 eV, cell repeated 2×1×1
Crystal: 96 atoms, lattice volume = 3459.670 Å³
Mn (atom 0 and its equivalents): n₀ = 5.2415, χ₀ = -0.0783 eV⁻¹, χ = -0.0646 eV⁻¹, U = 2.700 eV
Mn (atom 1 and its equivalents): n₀ = 5.2448, χ₀ = -0.0797 eV⁻¹, χ = -0.0654 eV⁻¹, U = 2.736 eV
Mn (atom 2 and its equivalents): n₀ = 5.2448, χ₀ = -0.0796 eV⁻¹, χ = -0.0654 eV⁻¹, U = 2.731 eV
Mn (atom 3 and its equivalents): n₀ = 5.2454, χ₀ = -0.0799 eV⁻¹, χ = -0.0656 eV⁻¹, U = 2.736 eV

U by element, polymorph S11. The U used comes from the state before the last search, as the mean over that element's sites, and the last column is how far it moves when recalculated in that search's lowest state
element  U used (eV)  from             change (eV)
Mn       2.53         linear response  0.2
